# More states and competing phases in DFT: AlAg10B5Se6S8

DFT here is VASP in r²SCAN+rVV10.

S2, as DFT relaxed it:
P1; a 7.396, b 10.871, c 15.849, α 106.1, β 102.0, γ 92.9
Al 0.376 0.113 0.602
Al 0.397 0.609 0.102
Ag 0.394 0.855 0.306
Ag 0.454 0.258 0.402
Ag 0.578 0.914 0.851
Ag 0.491 0.682 0.621
Ag 0.969 0.319 0.519
Ag 0.863 0.200 0.742
Ag 0.746 0.915 0.689
Ag 0.796 0.009 0.539
Ag 0.348 0.933 0.132
Ag 0.761 0.922 0.167
Ag 0.512 0.190 0.903
Ag 0.375 0.385 0.812
Ag 0.547 0.521 0.380
Ag 0.480 0.155 0.079
Ag 0.978 0.820 0.023
Ag 0.881 0.728 0.261
Ag 0.686 0.345 0.231
Ag 0.823 0.541 0.081
Ag 0.295 0.471 0.654
Ag 0.724 0.431 0.674
B 0.108 0.008 0.901
B 0.195 0.801 0.480
B 0.007 0.233 0.274
B 0.773 0.064 0.322
B 0.948 0.667 0.561
B 0.100 0.512 0.402
B 0.197 0.302 0.978
B 0.000 0.731 0.773
B 0.754 0.572 0.823
B 0.965 0.171 0.063
Se 0.531 0.076 0.739
Se 0.332 0.465 0.479
Se 0.614 0.214 0.553
Se 0.554 0.135 0.262
Se 0.140 0.239 0.652
Se 0.719 0.762 0.530
Se 0.575 0.570 0.233
Se 0.340 0.939 0.960
Se 0.609 0.717 0.043
Se 0.529 0.656 0.786
Se 0.152 0.729 0.152
Se 0.757 0.291 0.051
S 0.990 0.107 0.168
S 0.003 0.162 0.366
S 0.285 0.951 0.468
S 0.740 0.922 0.355
S 0.171 0.784 0.586
S 0.054 0.896 0.779
S 0.147 0.671 0.376
S 0.910 0.012 0.963
S 0.966 0.605 0.666
S 0.990 0.664 0.866
S 0.270 0.455 0.965
S 0.728 0.416 0.838
S 0.192 0.281 0.086
S 0.050 0.399 0.280
S 0.141 0.170 0.874
S 0.900 0.510 0.461
Al has 4 Se/S at 2.30–2.43 Å; Ag has 2 to 5 Se/S at 2.48–3.23 Å; B has 3 or 4 Se/S at 1.78–2.08 Å.

The relaxation of S2 on the coarser k-mesh, printed by the script:
step   energy/eV  volume/Å³  force/(eV/Å)  pressure/GPa  cycles
   1  -774.89501   1175.665        0.1844         0.746      11
   2  -774.90385   1197.567        0.1836        -0.025      13
   3  -774.96833   1189.336        0.0644        -0.007      12
   4  -774.96745   1187.248        0.0408         0.065      11
   5  -774.97112   1188.845        0.0455         0.028      13
   6  -774.96372   1192.206        0.0936        -0.017      12
   7  -774.97424   1190.224        0.0328         0.005      12

VASP's OSZICAR for S2, on the final 3×3×2 k-mesh:
       N       E                     dE             d eps       ncg     rms          rms(c)
DAV:   1    -0.775503773250E+03   -0.77550E+03   -0.16434E+01 10455   0.154E+01    0.560E+00
DAV:   2    -0.775086594028E+03    0.41718E+00   -0.16639E+00 10710   0.929E+00    0.359E+00
DAV:   3    -0.775106969820E+03   -0.20376E-01   -0.52689E-01 11310   0.199E+00    0.184E+00
DAV:   4    -0.775108110428E+03   -0.11406E-02   -0.12651E-01 10800   0.251E+00    0.842E-01
DAV:   5    -0.775105267299E+03    0.28431E-02   -0.30929E-02 10620   0.131E+00    0.156E-01
DAV:   6    -0.775105229685E+03    0.37614E-04   -0.27881E-03 11355   0.250E-01    0.110E-01
DAV:   7    -0.775105272261E+03   -0.42576E-04   -0.54499E-04 10845   0.779E-02    0.343E-02
DAV:   8    -0.775105260672E+03    0.11589E-04   -0.79080E-05  7230   0.345E-02
   1 F= -.77510526E+03 E0= -.77510526E+03  d E =-.395693E-12

S3, as DFT relaxed it:
P1; a 7.445, b 8.222, c 10.862, α 68.7, β 81.8, γ 75.4
Al 0.385 0.284 0.511
Ag 0.562 0.128 0.119
Ag 0.397 0.820 0.554
Ag 0.448 0.351 0.852
Ag 0.493 0.710 0.104
Ag 0.979 0.153 0.810
Ag 0.872 0.028 0.465
Ag 0.740 0.390 0.258
Ag 0.828 0.445 0.486
Ag 0.319 0.888 0.802
Ag 0.753 0.903 0.762
B 0.105 0.087 0.116
B 0.200 0.720 0.327
B 0.007 0.492 0.969
B 0.774 0.608 0.757
B 0.959 0.769 0.117
Se 0.544 0.159 0.350
Se 0.337 0.060 0.989
Se 0.616 0.237 0.661
Se 0.562 0.590 0.895
Se 0.141 0.117 0.589
Se 0.740 0.705 0.252
S 0.977 0.726 0.951
S 0.007 0.466 0.808
S 0.282 0.582 0.488
S 0.745 0.719 0.585
S 0.183 0.626 0.204
S 0.050 0.323 0.126
S 0.148 0.956 0.301
S 0.910 0.028 0.057
Al has 4 Se/S at 2.31–2.43 Å; Ag has 3 or 4 Se/S at 2.52–3.20 Å; B has 3 or 4 Se/S at 1.77–2.07 Å.

The relaxation of S3 on the coarser k-mesh, printed by the script:
step   energy/eV  volume/Å³  force/(eV/Å)  pressure/GPa  cycles
   1  -387.43194    594.291        0.1938         0.688      11
   2  -387.42755     606.25        0.1965        -0.136      12
   3  -387.46286    599.359        0.0766        -0.004      12
   4  -387.46281    599.812        0.1258        -0.127      12
   5  -387.46891    598.445        0.0322         0.042      12

VASP's OSZICAR for S3, on the final 3×3×3 k-mesh:
       N       E                     dE             d eps       ncg     rms          rms(c)
DAV:   1    -0.387731725491E+03   -0.38773E+03   -0.80601E+00  7512   0.154E+01    0.389E+00
DAV:   2    -0.387518129242E+03    0.21360E+00   -0.89881E-01  7800   0.919E+00    0.249E+00
DAV:   3    -0.387529115812E+03   -0.10987E-01   -0.24766E-01  8032   0.183E+00    0.139E+00
DAV:   4    -0.387530312302E+03   -0.11965E-02   -0.57174E-02  7728   0.227E+00    0.624E-01
DAV:   5    -0.387528716710E+03    0.15956E-02   -0.15690E-02  7616   0.124E+00    0.105E-01
DAV:   6    -0.387528669811E+03    0.46899E-04   -0.15093E-03  8536   0.293E-01    0.752E-02
DAV:   7    -0.387528687154E+03   -0.17343E-04   -0.20811E-04  7280   0.611E-02    0.339E-02
DAV:   8    -0.387528684502E+03    0.26511E-05   -0.20402E-05  4360   0.325E-02
   1 F= -.38752868E+03 E0= -.38752868E+03  d E =-.651979E-24

S4, as DFT relaxed it:
P1; a 7.378, b 8.238, c 10.747, α 68.4, β 80.9, γ 76.1
Al 0.399 0.284 0.518
Ag 0.512 0.944 0.283
Ag 0.376 0.813 0.572
Ag 0.573 0.200 0.011
Ag 0.475 0.764 0.064
Ag 0.949 0.159 0.809
Ag 0.886 0.054 0.468
Ag 0.690 0.426 0.116
Ag 0.797 0.420 0.478
Ag 0.305 0.890 0.819
Ag 0.736 0.899 0.758
B 0.112 0.088 0.107
B 0.201 0.717 0.327
B 0.007 0.492 0.964
B 0.773 0.600 0.756
B 0.957 0.762 0.115
Se 0.577 0.202 0.338
Se 0.601 0.237 0.687
Se 0.544 0.562 0.881
Se 0.151 0.114 0.591
Se 0.744 0.737 0.568
Se 0.733 0.667 0.240
S 0.983 0.727 0.943
S 0.316 0.081 0.977
S 0.007 0.465 0.802
S 0.282 0.582 0.489
S 0.179 0.624 0.204
S 0.052 0.322 0.123
S 0.155 0.955 0.296
S 0.905 0.019 0.066
Al has 4 Se/S at 2.32–2.42 Å; Ag has 3 or 4 Se/S at 2.46–3.03 Å; B has 3 or 4 Se/S at 1.78–2.08 Å.

The relaxation of S4 on the coarser k-mesh, printed by the script:
step   energy/eV  volume/Å³  force/(eV/Å)  pressure/GPa  cycles
   1  -387.52874    582.301        0.1785         0.792      11
   2  -387.52654    594.021        0.2005        -0.156      13
   3  -387.56711    588.164        0.0918        -0.021      11
   4  -387.56944    587.985        0.0384         0.028      12

VASP's OSZICAR for S4, on the final 3×3×3 k-mesh:
       N       E                     dE             d eps       ncg     rms          rms(c)
DAV:   1    -0.387816013476E+03   -0.38782E+03   -0.80502E+00  7536   0.154E+01    0.392E+00
DAV:   2    -0.387603908012E+03    0.21211E+00   -0.89230E-01  7808   0.919E+00    0.249E+00
DAV:   3    -0.387615336789E+03   -0.11429E-01   -0.24004E-01  7888   0.181E+00    0.138E+00
DAV:   4    -0.387616234078E+03   -0.89729E-03   -0.51691E-02  7728   0.224E+00    0.608E-01
DAV:   5    -0.387614680984E+03    0.15531E-02   -0.14094E-02  7608   0.118E+00    0.968E-02
DAV:   6    -0.387614688179E+03   -0.71954E-05   -0.13339E-03  8584   0.258E-01    0.728E-02
DAV:   7    -0.387614705216E+03   -0.17036E-04   -0.16280E-04  7216   0.598E-02    0.275E-02
DAV:   8    -0.387614706737E+03   -0.15210E-05   -0.18890E-05  4232   0.318E-02
   1 F= -.38761471E+03 E0= -.38761471E+03  d E =-.193080E-11

S5, as DFT relaxed it:
P1; a 8.209, b 10.897, c 14.650, α 81.6, β 75.7, γ 68.8
Al 0.260 0.528 0.202
Al 0.247 0.519 0.702
Ag 0.015 0.485 0.443
Ag 0.804 0.571 0.198
Ag 0.320 0.877 0.234
Ag 0.091 0.139 0.289
Ag 0.120 0.816 0.496
Ag 0.363 0.272 0.380
Ag 0.671 0.108 0.252
Ag 0.441 0.498 0.412
Ag 0.848 0.830 0.158
Ag 0.878 0.776 0.385
Ag 0.905 0.318 0.757
Ag 0.744 0.599 0.695
Ag 0.336 0.838 0.695
Ag 0.199 0.085 0.787
Ag 0.118 0.836 0.987
Ag 0.013 0.477 0.952
Ag 0.510 0.139 0.786
Ag 0.385 0.480 0.925
Ag 0.894 0.826 0.679
Ag 0.868 0.767 0.887
B 0.058 0.132 0.058
B 0.692 0.342 0.108
B 0.457 0.987 0.008
B 0.581 0.779 0.383
B 0.741 0.127 0.487
B 0.054 0.129 0.563
B 0.684 0.341 0.603
B 0.458 0.987 0.508
B 0.572 0.773 0.894
B 0.734 0.136 0.981
Se 0.132 0.367 0.279
Se 0.029 0.002 0.175
Se 0.215 0.679 0.318
Se 0.094 0.612 0.077
Se 0.683 0.261 0.373
Se 0.185 0.341 0.798
Se 0.015 0.021 0.688
Se 0.206 0.674 0.814
Se 0.557 0.892 0.776
Se 0.063 0.603 0.586
Se 0.694 0.585 0.882
Se 0.640 0.263 0.871
S 0.693 0.965 0.493
S 0.566 0.904 0.283
S 0.430 0.826 0.010
S 0.557 0.502 0.151
S 0.701 0.607 0.373
S 0.593 0.223 0.095
S 0.292 0.144 0.026
S 0.927 0.313 0.086
S 0.000 0.065 0.465
S 0.693 0.968 0.992
S 0.429 0.830 0.500
S 0.540 0.506 0.634
S 0.600 0.211 0.601
S 0.289 0.142 0.536
S 0.920 0.317 0.576
S 0.991 0.082 0.957
Al has 4 Se/S at 2.29–2.42 Å; Ag has 3 or 4 Se/S at 2.42–3.18 Å; B has 3 or 4 Se/S at 1.76–2.08 Å.

The relaxation of S5 on the coarser k-mesh, printed by the script:
step   energy/eV  volume/Å³  force/(eV/Å)  pressure/GPa  cycles
   1  -774.91627   1171.859        0.1992         0.722      11
   2  -774.90718   1195.026        0.2079        -0.112      12
   3  -774.98999    1183.12        0.1147         -0.02      11
   4  -774.97727    1182.79        0.2549        -0.019      12
   5  -774.99509    1181.85         0.035         0.061      12

VASP's OSZICAR for S5, on the final 3×3×2 k-mesh:
       N       E                     dE             d eps       ncg     rms          rms(c)
DAV:   1    -0.775488860666E+03   -0.77549E+03   -0.16242E+01 10380   0.150E+01    0.556E+00
DAV:   2    -0.775103642529E+03    0.38522E+00   -0.15587E+00 10710   0.887E+00    0.357E+00
DAV:   3    -0.775120719379E+03   -0.17077E-01   -0.48326E-01 10965   0.192E+00    0.180E+00
DAV:   4    -0.775122248636E+03   -0.15293E-02   -0.11898E-01 10800   0.236E+00    0.799E-01
DAV:   5    -0.775119687279E+03    0.25614E-02   -0.29964E-02 10605   0.125E+00    0.161E-01
DAV:   6    -0.775119555305E+03    0.13197E-03   -0.26821E-03 11700   0.273E-01    0.109E-01
DAV:   7    -0.775119595553E+03   -0.40248E-04   -0.55048E-04 10290   0.735E-02    0.413E-02
DAV:   8    -0.775119580610E+03    0.14942E-04   -0.76076E-05  7200   0.353E-02
   1 F= -.77511958E+03 E0= -.77511958E+03  d E =-.316289E-18

S24, as DFT relaxed it:
P1; a 8.205, b 12.285, c 12.896, α 107.6, β 101.0, γ 101.1
Al 0.291 0.061 0.542
Al 0.775 0.557 0.040
Ag 0.676 0.904 0.586
Ag 0.777 0.107 0.510
Ag 0.052 0.226 0.395
Ag 0.460 0.754 0.669
Ag 0.978 0.922 0.107
Ag 0.307 0.800 0.318
Ag 0.124 0.790 0.653
Ag 0.948 0.809 0.336
Ag 0.515 0.255 0.405
Ag 0.358 0.007 0.239
Ag 0.171 0.398 0.087
Ag 0.242 0.605 0.013
Ag 0.553 0.724 0.884
Ag 0.957 0.247 0.167
Ag 0.476 0.418 0.602
Ag 0.725 0.277 0.819
Ag 0.629 0.292 0.153
Ag 0.384 0.325 0.831
Ag 0.003 0.744 0.915
Ag 0.851 0.499 0.736
B 0.816 0.006 0.878
B 0.045 0.074 0.734
B 0.041 0.496 0.507
B 0.646 0.999 0.231
B 0.712 0.587 0.458
B 0.313 0.510 0.381
B 0.535 0.570 0.230
B 0.542 0.992 0.005
B 0.145 0.505 0.735
B 0.214 0.085 0.959
Se 0.344 0.879 0.539
Se 0.782 0.827 0.802
Se 0.131 0.022 0.352
Se 0.724 0.177 0.286
Se 0.554 0.217 0.605
Se 0.849 0.762 0.499
Se 0.842 0.377 0.037
Se 0.273 0.330 0.306
Se 0.621 0.518 0.848
Se 0.219 0.682 0.792
Se 0.034 0.719 0.119
Se 0.349 0.260 0.002
S 0.334 0.997 0.034
S 0.649 0.913 0.086
S 0.086 0.132 0.626
S 0.622 0.926 0.330
S 0.193 0.010 0.801
S 0.608 0.045 0.903
S 0.846 0.086 0.771
S 0.505 0.577 0.510
S 0.831 0.498 0.533
S 0.154 0.421 0.590
S 0.559 0.618 0.114
S 0.111 0.428 0.829
S 0.690 0.512 0.299
S 0.107 0.551 0.407
S 0.339 0.585 0.270
S 0.006 0.074 0.010
Al has 4 Se/S at 2.31–2.42 Å; Ag has 3 or 4 Se/S at 2.54–3.23 Å; B has 3 or 4 Se/S at 1.76–2.08 Å.

The relaxation of S24 on the coarser k-mesh, printed by the script:
step   energy/eV  volume/Å³  force/(eV/Å)  pressure/GPa  cycles
   1  -774.91679   1162.488        0.2047         0.679      11
   2   -774.9039   1184.983         0.204        -0.182      12
   3  -774.98079   1171.369        0.1041         0.038      11
   4  -774.97738   1173.421        0.1423         -0.03      12
   5   -774.9866   1172.051        0.0326         0.075      11

VASP's OSZICAR for S24, on the final 3×2×2 k-mesh:
       N       E                     dE             d eps       ncg     rms          rms(c)
DAV:   1    -0.775367681157E+03   -0.77537E+03   -0.15879E+01  8205   0.145E+01    0.544E+00
DAV:   2    -0.775025300781E+03    0.34238E+00   -0.14230E+00  8580   0.843E+00    0.356E+00
DAV:   3    -0.775037897378E+03   -0.12597E-01   -0.44254E-01  8790   0.185E+00    0.177E+00
DAV:   4    -0.775039818638E+03   -0.19213E-02   -0.11138E-01  8670   0.227E+00    0.770E-01
DAV:   5    -0.775037408514E+03    0.24101E-02   -0.28474E-02  8520   0.121E+00    0.161E-01
DAV:   6    -0.775037266125E+03    0.14239E-03   -0.25456E-03  9375   0.272E-01    0.106E-01
DAV:   7    -0.775037304215E+03   -0.38090E-04   -0.50932E-04  8295   0.684E-02    0.414E-02
DAV:   8    -0.775037290736E+03    0.13478E-04   -0.62564E-05  5565   0.324E-02
   1 F= -.77503729E+03 E0= -.77503729E+03  d E =-.193058E-58

S3007, as DFT relaxed it:
P21; a 8.393, b 12.245, c 11.794, α 90.0, β 90.6, γ 90.0
Al 2a 0.750 0.510 0.745
Ag 2a 0.105 0.903 0.528
Ag 2a 0.661 0.813 0.658
Ag 2a 0.275 0.676 0.165
Ag 2a 0.908 0.619 0.117
Ag 2a 0.657 0.421 0.084
Ag 2a 0.123 0.482 0.256
Ag 2a 0.309 0.373 0.083
Ag 2a 0.236 0.186 0.660
Ag 2a 0.880 0.272 0.184
Ag 2a 0.710 0.131 0.592
B 2a 0.497 0.862 0.390
B 2a 0.493 0.656 0.898
B 2a 0.008 0.640 0.584
B 2a 0.018 0.376 0.900
B 2a 0.259 0.509 0.752
Se 2a 0.614 0.867 0.244
Se 2a 0.138 0.515 0.904
Se 2a 0.146 0.509 0.593
Se 2a 0.622 0.160 0.251
Se 2a 0.422 0.500 0.249
Se 2a 0.826 0.482 0.268
S 2a 0.543 0.252 0.993
S 2a 0.060 0.275 0.008
S 2a 0.978 0.219 0.543
S 2a 0.469 0.243 0.526
S 2a 0.122 0.849 0.214
S 2a 0.363 0.973 0.425
S 2a 0.649 0.555 0.916
S 2a 0.877 0.672 0.702
Al has 4 S at 2.26–2.31 Å; Ag has 2 to 4 Se/S at 2.43–3.07 Å; B has 3 or 4 Se/S at 1.78–2.10 Å.

The relaxation of S3007 on the coarser k-mesh, printed by the script:
step   energy/eV  volume/Å³  force/(eV/Å)  pressure/GPa  cycles
   1  -772.37364   1206.065        0.2885          0.58      10
   2  -772.36689   1228.994        0.2991        -0.231      13
   3  -772.51633    1212.16        0.0967         0.147      13
   4  -772.54127   1216.249        0.0861        -0.068      11
   5  -772.55116   1216.445         0.053        -0.085      12
   6   -772.5407   1214.111         0.083        -0.016      11
   7  -772.55143   1213.653        0.0224         0.062      12
   8  -772.77917   1213.653        0.0829         0.014      10
   9  -772.71417   1189.531        0.0782         0.928      14
  10  -772.83198   1213.205         0.032        -0.004      12
  11  -772.85493   1211.767        0.0992          0.02      10
  12   -772.8604   1212.557        0.0492        -0.011      12
  13  -772.84721   1213.147        0.0524        -0.068      12
  14  -772.86099   1211.836        0.0424         0.045      12
  15  -772.86238   1212.019        0.0281         0.045      12

VASP's OSZICAR for S3007, on the final 3×2×2 k-mesh:
       N       E                     dE             d eps       ncg     rms          rms(c)
DAV:   1    -0.773165882498E+03   -0.77317E+03   -0.15261E+01  8070   0.142E+01    0.529E+00
DAV:   2    -0.772846416206E+03    0.31947E+00   -0.12943E+00  8685   0.801E+00    0.355E+00
DAV:   3    -0.772863828367E+03   -0.17412E-01   -0.43430E-01  8715   0.187E+00    0.172E+00
DAV:   4    -0.772865508599E+03   -0.16802E-02   -0.11654E-01  8640   0.235E+00    0.738E-01
DAV:   5    -0.772862166283E+03    0.33423E-02   -0.26544E-02  8505   0.120E+00    0.142E-01
DAV:   6    -0.772862324894E+03   -0.15861E-03   -0.24478E-03  9360   0.208E-01    0.110E-01
DAV:   7    -0.772862348091E+03   -0.23197E-04   -0.27041E-04  7890   0.489E-02    0.567E-02
DAV:   8    -0.772862346380E+03    0.17110E-05   -0.35136E-05  4740   0.444E-02
   1 F= -.77286235E+03 E0= -.77286235E+03  d E =-.922441E-25
